# Phonons of S98 in DFT: K2NaCa6Ta6Tl2CuO24

Calculated with VASP (r²SCAN+rVV10) and phonopy.

## The displacements

| Run | Atom | Displacement (Å) | Energy above the undisplaced cell (meV) | Restoring force over displacement (eV/Å²) | Electronic steps |
| --- | --- | --- | --- | --- | --- |
| 1 | O 1 | −0.0002 0.0100 0.0173 | 3.71 | 19.140 | 21 |
| 2 | O 1 | −0.0112 0.0082 −0.0144 | 2.43 | 11.858 | 18 |
| 3 | O 1 | −0.0113 −0.0165 0.0000 | 2.43 | 11.510 | 17 |
| 4 | O 3 | −0.0002 0.0100 0.0173 | 2.96 | 14.354 | 18 |
| 5 | O 3 | −0.0112 0.0082 −0.0144 | 2.39 | 12.019 | 19 |
| 6 | O 3 | −0.0113 −0.0165 0.0000 | 3.30 | 16.917 | 19 |
| 7 | O 5 | −0.0002 0.0100 0.0173 | 2.27 | 11.015 | 17 |
| 8 | O 5 | −0.0112 0.0082 −0.0144 | 3.36 | 16.252 | 17 |
| 9 | O 5 | −0.0113 −0.0165 0.0000 | 2.33 | 11.834 | 17 |
| 10 | O 7 | −0.0002 0.0100 0.0173 | 0.93 | 5.502 | 19 |
| 11 | O 7 | −0.0112 0.0082 −0.0144 | 1.78 | 6.960 | 21 |
| 12 | O 7 | −0.0113 −0.0165 0.0000 | 5.27 | 26.624 | 17 |
| 13 | O 9 | −0.0002 0.0100 0.0173 | 2.22 | 10.943 | 17 |
| 14 | O 9 | −0.0112 0.0082 −0.0144 | 1.72 | 8.836 | 17 |
| 15 | O 9 | −0.0113 −0.0165 0.0000 | 2.84 | 14.241 | 17 |
| 16 | O 11 | −0.0002 0.0100 0.0173 | 1.90 | 10.023 | 32 |
| 17 | O 11 | −0.0112 0.0082 −0.0144 | 3.52 | 18.261 | 16 |
| 18 | O 11 | −0.0113 −0.0165 0.0000 | 1.80 | 8.766 | 17 |
| 19 | O 13 | −0.0002 0.0100 0.0173 | 2.10 | 9.834 | 18 |
| 20 | O 13 | −0.0112 0.0082 −0.0144 | 5.48 | 26.790 | 16 |
| 21 | O 13 | −0.0113 −0.0165 0.0000 | 1.29 | 6.687 | 19 |
| 22 | O 15 | −0.0002 0.0100 0.0173 | 3.10 | 17.953 | 35 |
| 23 | O 15 | −0.0112 0.0082 −0.0144 | 3.53 | 16.272 | 28 |
| 24 | O 15 | −0.0113 −0.0165 0.0000 | 1.66 | 5.239 | 21 |
| 25 | O 17 | −0.0002 0.0100 0.0173 | 3.91 | 18.556 | 16 |
| 26 | O 17 | −0.0112 0.0082 −0.0144 | 2.82 | 14.501 | 19 |
| 27 | O 17 | −0.0113 −0.0165 0.0000 | 3.14 | 17.083 | 17 |
| 28 | O 19 | −0.0002 0.0100 0.0173 | 1.31 | 5.421 | 18 |
| 29 | O 19 | −0.0112 0.0082 −0.0144 | 1.07 | 6.843 | 17 |
| 30 | O 19 | −0.0113 −0.0165 0.0000 | 5.25 | 26.563 | 19 |
| 31 | O 21 | −0.0002 0.0100 0.0173 | 4.33 | 21.403 | 24 |
| 32 | O 21 | −0.0112 0.0082 −0.0144 | 1.28 | 6.382 | 22 |
| 33 | O 21 | −0.0113 −0.0165 0.0000 | 1.08 | 6.205 | 18 |
| 34 | O 23 | −0.0002 0.0100 0.0173 | 2.66 | 13.489 | 33 |
| 35 | O 23 | −0.0112 0.0082 −0.0144 | 6.64 | 36.153 | 18 |
| 36 | O 23 | −0.0113 −0.0165 0.0000 | 1.37 | 5.691 | 18 |
| 37 | O 25 | −0.0002 0.0100 0.0173 | 3.57 | 19.306 | 18 |
| 38 | O 25 | −0.0112 0.0082 −0.0144 | 2.43 | 11.513 | 17 |
| 39 | O 25 | −0.0113 −0.0165 0.0000 | 2.74 | 11.276 | 22 |
| 40 | O 27 | −0.0002 0.0100 0.0173 | 1.64 | 7.515 | 16 |
| 41 | O 27 | −0.0112 0.0082 −0.0144 | 2.25 | 10.572 | 28 |
| 42 | O 27 | −0.0113 −0.0165 0.0000 | 2.32 | 12.396 | 26 |
| 43 | O 29 | −0.0002 0.0100 0.0173 | 1.52 | 8.930 | 22 |
| 44 | O 29 | −0.0112 0.0082 −0.0144 | 2.26 | 10.737 | 17 |
| 45 | O 29 | −0.0113 −0.0165 0.0000 | 2.46 | 11.483 | 16 |
| 46 | O 31 | −0.0002 0.0100 0.0173 | 1.14 | 6.625 | 19 |
| 47 | O 31 | −0.0112 0.0082 −0.0144 | 1.85 | 10.127 | 17 |
| 48 | O 31 | −0.0113 −0.0165 0.0000 | 2.54 | 11.198 | 17 |
| 49 | O 33 | −0.0002 0.0100 0.0173 | 3.64 | 17.630 | 17 |
| 50 | O 33 | −0.0112 0.0082 −0.0144 | 2.39 | 11.356 | 19 |
| 51 | O 33 | −0.0113 −0.0165 0.0000 | 1.78 | 10.098 | 20 |
| 52 | O 35 | −0.0002 0.0100 0.0173 | 1.96 | 8.745 | 19 |
| 53 | O 35 | −0.0112 0.0082 −0.0144 | 2.12 | 11.363 | 17 |
| 54 | O 35 | −0.0113 −0.0165 0.0000 | 2.25 | 11.526 | 18 |
| 55 | O 37 | −0.0002 0.0100 0.0173 | 2.21 | 10.408 | 19 |
| 56 | O 37 | −0.0112 0.0082 −0.0144 | 1.65 | 8.600 | 20 |
| 57 | O 37 | −0.0113 −0.0165 0.0000 | 2.62 | 12.482 | 17 |
| 58 | O 39 | −0.0002 0.0100 0.0173 | 3.78 | 18.514 | 21 |
| 59 | O 39 | −0.0112 0.0082 −0.0144 | 2.53 | 12.365 | 16 |
| 60 | O 39 | −0.0113 −0.0165 0.0000 | 2.11 | 11.157 | 21 |
| 61 | O 41 | −0.0002 0.0100 0.0173 | 3.21 | 15.296 | 17 |
| 62 | O 41 | −0.0112 0.0082 −0.0144 | 2.23 | 12.004 | 21 |
| 63 | O 41 | −0.0113 −0.0165 0.0000 | 3.30 | 16.609 | 19 |
| 64 | O 43 | −0.0002 0.0100 0.0173 | 1.82 | 8.601 | 19 |
| 65 | O 43 | −0.0112 0.0082 −0.0144 | 3.48 | 16.356 | 17 |
| 66 | O 43 | −0.0113 −0.0165 0.0000 | 1.60 | 8.425 | 17 |
| 67 | O 45 | −0.0002 0.0100 0.0173 | 2.28 | 11.107 | 20 |
| 68 | O 45 | −0.0112 0.0082 −0.0144 | 3.31 | 15.618 | 23 |
| 69 | O 45 | −0.0113 −0.0165 0.0000 | 2.09 | 11.052 | 19 |
| 70 | O 47 | −0.0002 0.0100 0.0173 | 3.11 | 15.023 | 20 |
| 71 | O 47 | −0.0112 0.0082 −0.0144 | 3.12 | 13.325 | 21 |
| 72 | O 47 | −0.0113 −0.0165 0.0000 | 3.67 | 17.145 | 25 |
| 73 | Na 49 | −0.0002 0.0100 0.0173 | 0.74 | 5.078 | 16 |
| 74 | Na 49 | −0.0112 0.0082 −0.0144 | 0.55 | 1.983 | 17 |
| 75 | Na 49 | −0.0113 −0.0165 0.0000 | 0.84 | 5.073 | 17 |
| 76 | K 51 | −0.0002 0.0100 0.0173 | 0.97 | 4.553 | 17 |
| 77 | K 51 | −0.0112 0.0082 −0.0144 | 0.80 | 4.041 | 21 |
| 78 | K 51 | −0.0113 −0.0165 0.0000 | 1.13 | 5.512 | 21 |
| 79 | K 53 | −0.0002 0.0100 0.0173 | 0.60 | 3.695 | 28 |
| 80 | K 53 | −0.0112 0.0082 −0.0144 | 1.13 | 5.364 | 21 |
| 81 | K 53 | −0.0113 −0.0165 0.0000 | 1.03 | 4.768 | 16 |
| 82 | Ca 55 | −0.0002 0.0100 0.0173 | 2.36 | 11.382 | 16 |
| 83 | Ca 55 | −0.0112 0.0082 −0.0144 | 2.17 | 10.807 | 18 |
| 84 | Ca 55 | −0.0113 −0.0165 0.0000 | 2.00 | 9.931 | 25 |
| 85 | Ca 57 | −0.0002 0.0100 0.0173 | 2.05 | 11.147 | 14 |
| 86 | Ca 57 | −0.0112 0.0082 −0.0144 | 2.04 | 9.923 | 15 |
| 87 | Ca 57 | −0.0113 −0.0165 0.0000 | 2.03 | 9.895 | 17 |
| 88 | Ca 59 | −0.0002 0.0100 0.0173 | 2.11 | 10.455 | 18 |
| 89 | Ca 59 | −0.0112 0.0082 −0.0144 | 2.10 | 10.890 | 18 |
| 90 | Ca 59 | −0.0113 −0.0165 0.0000 | 1.42 | 6.758 | 21 |
| 91 | Ca 61 | −0.0002 0.0100 0.0173 | 1.66 | 7.789 | 24 |
| 92 | Ca 61 | −0.0112 0.0082 −0.0144 | 1.91 | 9.191 | 21 |
| 93 | Ca 61 | −0.0113 −0.0165 0.0000 | 1.24 | 6.880 | 20 |
| 94 | Ca 63 | −0.0002 0.0100 0.0173 | 1.68 | 9.067 | 21 |
| 95 | Ca 63 | −0.0112 0.0082 −0.0144 | 1.35 | 6.520 | 17 |
| 96 | Ca 63 | −0.0113 −0.0165 0.0000 | 1.95 | 9.290 | 30 |
| 97 | Ca 65 | −0.0002 0.0100 0.0173 | 1.12 | 5.981 | 21 |
| 98 | Ca 65 | −0.0112 0.0082 −0.0144 | 1.76 | 9.613 | 17 |
| 99 | Ca 65 | −0.0113 −0.0165 0.0000 | 2.32 | 10.516 | 18 |
| 100 | Cu 67 | −0.0002 0.0100 0.0173 | 2.80 | 11.299 | 18 |
| 101 | Cu 67 | −0.0112 0.0082 −0.0144 | 5.14 | 26.550 | 19 |
| 102 | Cu 67 | −0.0113 −0.0165 0.0000 | 0.20 | 4.426 | 17 |
| 103 | Ta 69 | −0.0002 0.0100 0.0173 | 5.95 | 31.767 | 24 |
| 104 | Ta 69 | −0.0112 0.0082 −0.0144 | 7.39 | 36.915 | 30 |
| 105 | Ta 69 | −0.0113 −0.0165 0.0000 | 6.54 | 31.955 | 17 |
| 106 | Ta 71 | −0.0002 0.0100 0.0173 | 5.74 | 28.314 | 18 |
| 107 | Ta 71 | −0.0112 0.0082 −0.0144 | 6.51 | 31.552 | 23 |
| 108 | Ta 71 | −0.0113 −0.0165 0.0000 | 6.69 | 34.299 | 17 |
| 109 | Ta 73 | −0.0002 0.0100 0.0173 | 6.49 | 33.812 | 16 |
| 110 | Ta 73 | −0.0112 0.0082 −0.0144 | 6.63 | 33.255 | 20 |
| 111 | Ta 73 | −0.0113 −0.0165 0.0000 | 6.44 | 29.149 | 19 |
| 112 | Ta 75 | −0.0002 0.0100 0.0173 | 6.54 | 30.499 | 17 |
| 113 | Ta 75 | −0.0112 0.0082 −0.0144 | 5.13 | 28.637 | 20 |
| 114 | Ta 75 | −0.0113 −0.0165 0.0000 | 5.23 | 29.897 | 18 |
| 115 | Ta 77 | −0.0002 0.0100 0.0173 | 6.00 | 29.567 | 18 |
| 116 | Ta 77 | −0.0112 0.0082 −0.0144 | 5.84 | 30.705 | 18 |
| 117 | Ta 77 | −0.0113 −0.0165 0.0000 | 7.76 | 38.407 | 17 |
| 118 | Ta 79 | −0.0002 0.0100 0.0173 | 6.38 | 31.826 | 18 |
| 119 | Ta 79 | −0.0112 0.0082 −0.0144 | 7.19 | 32.949 | 16 |
| 120 | Ta 79 | −0.0113 −0.0165 0.0000 | 6.08 | 30.791 | 17 |
| 121 | Tl 81 | −0.0002 0.0100 0.0173 | 0.52 | 2.382 | 16 |
| 122 | Tl 81 | −0.0112 0.0082 −0.0144 | 0.34 | 3.147 | 17 |
| 123 | Tl 81 | −0.0113 −0.0165 0.0000 | 0.50 | 3.014 | 18 |
| 124 | Tl 83 | −0.0002 0.0100 0.0173 | 0.63 | 3.300 | 22 |
| 125 | Tl 83 | −0.0112 0.0082 −0.0144 | 0.95 | 3.060 | 29 |
| 126 | Tl 83 | −0.0113 −0.0165 0.0000 | 0.80 | 2.410 | 18 |
| 127 | O 1 | 0.0002 −0.0100 −0.0173 | 3.73 | 18.032 | 17 |
| 128 | O 1 | 0.0112 −0.0082 0.0144 | 2.40 | 12.136 | 16 |
| 129 | O 1 | 0.0113 0.0165 −0.0000 | 2.34 | 12.184 | 15 |
| 130 | O 3 | 0.0002 −0.0100 −0.0173 | 2.96 | 15.108 | 20 |
| 131 | O 3 | 0.0112 −0.0082 0.0144 | 2.54 | 12.627 | 24 |
| 132 | O 3 | 0.0113 0.0165 −0.0000 | 3.30 | 16.240 | 22 |
| 133 | O 5 | 0.0002 −0.0100 −0.0173 | 2.16 | 11.095 | 17 |
| 134 | O 5 | 0.0112 −0.0082 0.0144 | 3.12 | 15.982 | 20 |
| 135 | O 5 | 0.0113 0.0165 −0.0000 | 2.46 | 12.018 | 17 |
| 136 | O 7 | 0.0002 −0.0100 −0.0173 | 1.31 | 5.582 | 17 |
| 137 | O 7 | 0.0112 −0.0082 0.0144 | 1.03 | 6.921 | 17 |
| 138 | O 7 | 0.0113 0.0165 −0.0000 | 5.85 | 28.909 | 18 |
| 139 | O 9 | 0.0002 −0.0100 −0.0173 | 2.21 | 11.071 | 17 |
| 140 | O 9 | 0.0112 −0.0082 0.0144 | 1.78 | 8.524 | 19 |
| 141 | O 9 | 0.0113 0.0165 −0.0000 | 2.77 | 13.790 | 17 |
| 142 | O 11 | 0.0002 −0.0100 −0.0173 | 2.09 | 9.780 | 18 |
| 143 | O 11 | 0.0112 −0.0082 0.0144 | 3.68 | 17.564 | 21 |
| 144 | O 11 | 0.0113 0.0165 −0.0000 | 1.71 | 8.689 | 18 |
| 145 | O 13 | 0.0002 −0.0100 −0.0173 | 1.84 | 9.764 | 16 |
| 146 | O 13 | 0.0112 −0.0082 0.0144 | 5.68 | 28.877 | 24 |
| 147 | O 13 | 0.0113 0.0165 −0.0000 | 1.39 | 6.554 | 15 |
| 148 | O 15 | 0.0002 −0.0100 −0.0173 | 4.12 | 18.054 | 16 |
| 149 | O 15 | 0.0112 −0.0082 0.0144 | 2.74 | 15.011 | 16 |
| 150 | O 15 | 0.0113 0.0165 −0.0000 | 0.51 | 5.388 | 21 |
| 151 | O 17 | 0.0002 −0.0100 −0.0173 | 3.68 | 19.276 | 21 |
| 152 | O 17 | 0.0112 −0.0082 0.0144 | 2.94 | 14.086 | 18 |
| 153 | O 17 | 0.0113 0.0165 −0.0000 | 3.53 | 16.144 | 19 |
| 154 | O 19 | 0.0002 −0.0100 −0.0173 | 0.81 | 5.308 | 18 |
| 155 | O 19 | 0.0112 −0.0082 0.0144 | 1.69 | 6.872 | 19 |
| 156 | O 19 | 0.0113 0.0165 −0.0000 | 5.01 | 24.726 | 17 |
| 157 | O 21 | 0.0002 −0.0100 −0.0173 | 4.21 | 21.246 | 17 |
| 158 | O 21 | 0.0112 −0.0082 0.0144 | 1.32 | 6.495 | 17 |
| 159 | O 21 | 0.0113 0.0165 −0.0000 | 1.44 | 6.280 | 17 |
| 160 | O 23 | 0.0002 −0.0100 −0.0173 | 2.69 | 13.233 | 31 |
| 161 | O 23 | 0.0112 −0.0082 0.0144 | 7.64 | 35.070 | 20 |
| 162 | O 23 | 0.0113 0.0165 −0.0000 | 0.90 | 5.608 | 22 |
| 163 | O 25 | 0.0002 −0.0100 −0.0173 | 3.98 | 18.347 | 18 |
| 164 | O 25 | 0.0112 −0.0082 0.0144 | 2.23 | 11.649 | 21 |
| 165 | O 25 | 0.0113 0.0165 −0.0000 | 1.76 | 11.109 | 18 |
| 166 | O 27 | 0.0002 −0.0100 −0.0173 | 1.36 | 7.451 | 18 |
| 167 | O 27 | 0.0112 −0.0082 0.0144 | 1.99 | 10.460 | 21 |
| 168 | O 27 | 0.0113 0.0165 −0.0000 | 2.68 | 12.492 | 16 |
| 169 | O 29 | 0.0002 −0.0100 −0.0173 | 2.13 | 9.199 | 17 |
| 170 | O 29 | 0.0112 −0.0082 0.0144 | 1.99 | 10.312 | 16 |
| 171 | O 29 | 0.0113 0.0165 −0.0000 | 2.13 | 11.332 | 22 |
| 172 | O 31 | 0.0002 −0.0100 −0.0173 | 1.55 | 6.705 | 17 |
| 173 | O 31 | 0.0112 −0.0082 0.0144 | 2.28 | 10.369 | 17 |
| 174 | O 31 | 0.0113 0.0165 −0.0000 | 1.96 | 11.199 | 26 |
| 175 | O 33 | 0.0002 −0.0100 −0.0173 | 3.67 | 18.781 | 20 |
| 176 | O 33 | 0.0112 −0.0082 0.0144 | 2.16 | 11.274 | 19 |
| 177 | O 33 | 0.0113 0.0165 −0.0000 | 2.32 | 10.268 | 17 |
| 178 | O 35 | 0.0002 −0.0100 −0.0173 | 1.51 | 8.468 | 17 |
| 179 | O 35 | 0.0112 −0.0082 0.0144 | 2.51 | 11.713 | 17 |
| 180 | O 35 | 0.0113 0.0165 −0.0000 | 2.45 | 11.825 | 15 |
| 181 | O 37 | 0.0002 −0.0100 −0.0173 | 1.98 | 10.446 | 18 |
| 182 | O 37 | 0.0112 −0.0082 0.0144 | 1.82 | 8.656 | 17 |
| 183 | O 37 | 0.0113 0.0165 −0.0000 | 2.46 | 12.883 | 18 |
| 184 | O 39 | 0.0002 −0.0100 −0.0173 | 3.82 | 19.452 | 17 |
| 185 | O 39 | 0.0112 −0.0082 0.0144 | 2.40 | 12.151 | 17 |
| 186 | O 39 | 0.0113 0.0165 −0.0000 | 2.24 | 10.548 | 17 |
| 187 | O 41 | 0.0002 −0.0100 −0.0173 | 2.77 | 14.575 | 17 |
| 188 | O 41 | 0.0112 −0.0082 0.0144 | 2.45 | 11.337 | 18 |
| 189 | O 41 | 0.0113 0.0165 −0.0000 | 3.47 | 17.184 | 20 |
| 190 | O 43 | 0.0002 −0.0100 −0.0173 | 1.67 | 8.688 | 18 |
| 191 | O 43 | 0.0112 −0.0082 0.0144 | 3.26 | 17.189 | 16 |
| 192 | O 43 | 0.0113 0.0165 −0.0000 | 1.81 | 8.501 | 17 |
| 193 | O 45 | 0.0002 −0.0100 −0.0173 | 2.16 | 10.986 | 19 |
| 194 | O 45 | 0.0112 −0.0082 0.0144 | 3.10 | 16.242 | 27 |
| 195 | O 45 | 0.0113 0.0165 −0.0000 | 2.22 | 10.626 | 16 |
| 196 | O 47 | 0.0002 −0.0100 −0.0173 | 2.82 | 14.509 | 16 |
| 197 | O 47 | 0.0112 −0.0082 0.0144 | 2.33 | 13.726 | 28 |
| 198 | O 47 | 0.0113 0.0165 −0.0000 | 3.36 | 17.906 | 18 |
| 199 | Na 49 | 0.0002 −0.0100 −0.0173 | 1.09 | 4.821 | 16 |
| 200 | Na 49 | 0.0112 −0.0082 0.0144 | 0.51 | 3.207 | 20 |
| 201 | Na 49 | 0.0113 0.0165 −0.0000 | 1.18 | 4.628 | 15 |
| 202 | K 51 | 0.0002 −0.0100 −0.0173 | 0.89 | 4.560 | 22 |
| 203 | K 51 | 0.0112 −0.0082 0.0144 | 0.87 | 4.220 | 16 |
| 204 | K 51 | 0.0113 0.0165 −0.0000 | 1.11 | 5.560 | 18 |
| 205 | K 53 | 0.0002 −0.0100 −0.0173 | 0.91 | 3.905 | 18 |
| 206 | K 53 | 0.0112 −0.0082 0.0144 | 1.02 | 5.209 | 25 |
| 207 | K 53 | 0.0113 0.0165 −0.0000 | 0.88 | 4.608 | 18 |
| 208 | Ca 55 | 0.0002 −0.0100 −0.0173 | 2.27 | 11.667 | 18 |
| 209 | Ca 55 | 0.0112 −0.0082 0.0144 | 2.21 | 10.948 | 17 |
| 210 | Ca 55 | 0.0113 0.0165 −0.0000 | 2.02 | 10.036 | 22 |
| 211 | Ca 57 | 0.0002 −0.0100 −0.0173 | 2.37 | 10.894 | 26 |
| 212 | Ca 57 | 0.0112 −0.0082 0.0144 | 1.93 | 9.767 | 20 |
| 213 | Ca 57 | 0.0113 0.0165 −0.0000 | 1.94 | 9.832 | 24 |
| 214 | Ca 59 | 0.0002 −0.0100 −0.0173 | 2.02 | 10.110 | 20 |
| 215 | Ca 59 | 0.0112 −0.0082 0.0144 | 2.19 | 10.730 | 29 |
| 216 | Ca 59 | 0.0113 0.0165 −0.0000 | 1.28 | 6.581 | 17 |
| 217 | Ca 61 | 0.0002 −0.0100 −0.0173 | 1.55 | 8.024 | 19 |
| 218 | Ca 61 | 0.0112 −0.0082 0.0144 | 1.83 | 9.352 | 16 |
| 219 | Ca 61 | 0.0113 0.0165 −0.0000 | 1.56 | 7.001 | 19 |
| 220 | Ca 63 | 0.0002 −0.0100 −0.0173 | 1.91 | 8.769 | 16 |
| 221 | Ca 63 | 0.0112 −0.0082 0.0144 | 1.24 | 6.333 | 17 |
| 222 | Ca 63 | 0.0113 0.0165 −0.0000 | 1.76 | 9.130 | 17 |
| 223 | Ca 65 | 0.0002 −0.0100 −0.0173 | 1.31 | 6.021 | 17 |
| 224 | Ca 65 | 0.0112 −0.0082 0.0144 | 2.15 | 9.791 | 18 |
| 225 | Ca 65 | 0.0113 0.0165 −0.0000 | 1.95 | 10.705 | 17 |
| 226 | Cu 67 | 0.0002 −0.0100 −0.0173 | 1.78 | 11.504 | 30 |
| 227 | Cu 67 | 0.0112 −0.0082 0.0144 | 5.39 | 26.138 | 17 |
| 228 | Cu 67 | 0.0113 0.0165 −0.0000 | 1.69 | 4.928 | 23 |
| 229 | Ta 69 | 0.0002 −0.0100 −0.0173 | 6.59 | 30.850 | 17 |
| 230 | Ta 69 | 0.0112 −0.0082 0.0144 | 6.98 | 34.833 | 18 |
| 231 | Ta 69 | 0.0113 0.0165 −0.0000 | 6.28 | 32.123 | 17 |
| 232 | Ta 71 | 0.0002 −0.0100 −0.0173 | 5.67 | 28.672 | 21 |
| 233 | Ta 71 | 0.0112 −0.0082 0.0144 | 6.13 | 32.188 | 17 |
| 234 | Ta 71 | 0.0113 0.0165 −0.0000 | 7.39 | 36.110 | 20 |
| 235 | Ta 73 | 0.0002 −0.0100 −0.0173 | 6.96 | 33.499 | 19 |
| 236 | Ta 73 | 0.0112 −0.0082 0.0144 | 6.70 | 33.346 | 21 |
| 237 | Ta 73 | 0.0113 0.0165 −0.0000 | 5.45 | 30.100 | 17 |
| 238 | Ta 75 | 0.0002 −0.0100 −0.0173 | 5.68 | 30.591 | 19 |
| 239 | Ta 75 | 0.0112 −0.0082 0.0144 | 6.26 | 28.383 | 16 |
| 240 | Ta 75 | 0.0113 0.0165 −0.0000 | 6.58 | 29.095 | 26 |
| 241 | Ta 77 | 0.0002 −0.0100 −0.0173 | 5.73 | 29.037 | 18 |
| 242 | Ta 77 | 0.0112 −0.0082 0.0144 | 6.30 | 29.867 | 17 |
| 243 | Ta 77 | 0.0113 0.0165 −0.0000 | 7.17 | 36.168 | 19 |
| 244 | Ta 79 | 0.0002 −0.0100 −0.0173 | 6.50 | 32.456 | 17 |
| 245 | Ta 79 | 0.0112 −0.0082 0.0144 | 6.52 | 35.440 | 17 |
| 246 | Ta 79 | 0.0113 0.0165 −0.0000 | 6.26 | 30.788 | 17 |
| 247 | Tl 81 | 0.0002 −0.0100 −0.0173 | 0.51 | 2.644 | 18 |
| 248 | Tl 81 | 0.0112 −0.0082 0.0144 | 0.93 | 3.090 | 17 |
| 249 | Tl 81 | 0.0113 0.0165 −0.0000 | 0.66 | 2.559 | 30 |
| 250 | Tl 83 | 0.0002 −0.0100 −0.0173 | 0.76 | 3.449 | 20 |
| 251 | Tl 83 | 0.0112 −0.0082 0.0144 | 0.33 | 3.252 | 17 |
| 252 | Tl 83 | 0.0113 0.0165 −0.0000 | 0.16 | 2.192 | 17 |

## The run that the report quotes

```
DAV:  11    -0.153991161678E+04   -0.72534E-03   -0.16006E-02 11536   0.343E-01    0.859E-01
DAV:  12    -0.153991159492E+04    0.21865E-04   -0.17616E-03 10024   0.141E-01    0.350E-01
DAV:  13    -0.153991156548E+04    0.29441E-04   -0.38167E-04  9968   0.748E-02    0.225E-01
DAV:  14    -0.153991156584E+04   -0.36463E-06   -0.16019E-04  8616   0.515E-02    0.522E-02
DAV:  15    -0.153991155263E+04    0.13205E-04   -0.13966E-04  7416   0.556E-02    0.282E-02
DAV:  16    -0.153991155438E+04   -0.17411E-05   -0.42525E-05  8640   0.166E-02    0.687E-02
DAV:  17    -0.153991155323E+04    0.11476E-05   -0.27156E-06  5344   0.789E-03
   1 F= -.15399116E+04 E0= -.15399116E+04  d E =-.430018E-31
```

```
  FREE ENERGIE OF THE ION-ELECTRON SYSTEM (eV)
  ---------------------------------------------------
  free  energy   TOTEN  =     -1539.91155323 eV

  energy  without entropy=    -1539.91155323  energy(sigma->0) =    -1539.91155323
 POSITION                                       TOTAL-FORCE (eV/Angst)
 -----------------------------------------------------------------------------------
    -10.46689     -3.18915     -2.10871        -0.048757     -0.057498      0.040024
     -3.82973      1.76061      6.45336         0.005912      0.004025     -0.000406
     -3.69915      3.43674     -1.78684        -0.011279      0.013527      0.009503
     -3.76796     -1.41869      6.78223         0.001806      0.005363     -0.000676
    -10.37428     -5.23771     -4.67333        -0.000605     -0.005044      0.006225
     -3.73712     -0.28794      3.88874         0.005554     -0.002346     -0.002012
     -5.30442     -4.41819      0.19336         0.010479     -0.006046      0.017082
     -5.31586      5.38257      0.19215        -0.299550     -0.310145      0.056482
     -7.56313     -6.11754     -1.52183        -0.010317      0.001636      0.006091
     -7.57457      3.68321     -1.52304         0.013713      0.011605     -0.002123
     -7.50509     -3.07449     -2.34134         0.007327     -0.009600     -0.011196
     -7.51653      6.72627     -2.34255        -0.004046      0.000756      0.007125
     -5.36895     -2.81099      4.60595         0.002123     -0.004484     -0.006763
     -5.30014      2.04443     -3.96312         0.005175     -0.010523     -0.002483
    -11.92704     -2.68973     -4.75544         0.013708      0.022861      0.017732
     -5.28988      2.26004      3.80663         0.024219      0.025774      0.013598
     -7.57223     -0.75526      4.04265        -0.003070     -0.006647      0.002475
     -7.50342      4.10017     -4.52642        -0.008552     -0.007262     -0.002469
     -7.54556     -0.47863     -3.01781         0.011592      0.015399     -0.029138
     -7.61437     -5.33406      5.55126        -0.008447      0.000588     -0.018422
     -7.47642      2.49996     -6.64094        -0.001493     -0.013591     -0.006919
     -7.54523     -2.35546      1.92813         0.002529     -0.007721      0.011067
     -7.54864      2.77342      1.00328        -0.009092      0.028787     -0.011507
     -7.53720     -7.02734      1.00449        -0.023965      0.027432     -0.015043
     -9.25542     -2.56998     -4.42578         0.005684      0.006543     -0.014933
     -2.61826      2.37978      4.13629         0.015008      0.018848      0.004573
     -9.24878      2.09307     -4.12240         0.007104     -0.007129     -0.007765
     -9.31759     -2.76235      4.44667        -0.001831     -0.018792      0.014861
     -9.25595      5.16876      0.05424         0.008984      0.011582      0.010240
     -9.24451     -4.63200      0.05545        -0.013372     -0.025515      0.016141
    -10.17315     -2.29539     -7.30158         0.000514      0.024773     -0.003407
     -3.53599      2.65437      1.26048        -0.007138      0.029984     -0.005710
     -3.66982     -2.41433      1.70593        -0.001257     -0.010953      0.003994
    -10.38723     -2.41877      1.71172        -0.049795     -0.088189     -0.053535
    -10.33227     -0.31104     -2.86030        -0.014499      0.014126     -0.024704
     -3.61486     -0.30661     -2.86610        -0.005741     -0.000617     -0.015530
     -5.32387      1.22200     -1.43026         0.009803      0.005430     -0.009910
     -5.39268     -3.63342      7.13881         0.002114      0.007311     -0.014612
     -9.08759     -1.70458     -0.65161         0.009185     -0.010691     -0.070147
     -2.37017     -1.70015     -0.65740         0.005171     -0.006750      0.000935
     -2.37025      1.44148     -1.15814        -0.004451      0.003697     -0.006252
     -9.08767      1.43705     -1.15235         0.002690      0.015476     -0.008239
    -12.05082     -1.80565     -0.41867        -0.014021     -0.081831      0.006883
     -5.33340     -1.80121     -0.42446         0.014413     -0.010495      0.001381
     -9.14452      0.17034      1.85374         0.003803      0.001530      0.013006
     -2.42710      0.17477      1.84795         0.002429     -0.005967      0.001300
    -11.83775     -4.41687     -6.78932         0.024684     -0.003580      0.004380
     -5.20059      0.53290      1.77275         0.036452     -0.005126     -0.000231
     -5.53865      3.16324     -0.17580        -0.018109     -0.029071      0.015553
     -5.52720     -6.63752     -0.17459        -0.010331     -0.006654      0.016551
     -5.63059      4.91647     -2.88608        -0.004505     -0.003865     -0.024173
     -5.69940      0.06104      5.68299        -0.000907      0.001123     -0.002893
     -7.19511      0.10641      0.14598        -0.008667     -0.003680      0.002364
     -0.47770      0.11084      0.14018         0.005213      0.002645      0.004265
     -8.95638     -4.84752     -2.89799         0.010599      0.007497     -0.013914
     -2.31922      0.10225      5.66407        -0.002787     -0.002569     -0.004286
    -10.56662      0.00847     -0.02072         0.012183     -0.073110      0.000936
     -3.84921      0.01291     -0.02651        -0.005975      0.001017      0.009855
     -7.28392     -3.31803     -0.08835        -0.033149      0.031178     -0.011301
     -7.29536      6.48273     -0.08956        -0.054721      0.034234     -0.009411
    -12.29259     -1.64477     -2.73952         0.009937      0.001050      0.008913
     -5.57517     -1.64034     -2.74531        -0.014576     -0.011333      0.006224
     -7.34170     -3.05425      5.73911         0.005679      0.005127      0.001983
     -7.27289      1.80118     -2.82996        -0.003911     -0.004379      0.004904
     -5.54337      3.40022     -5.76675         0.010555      0.019697     -0.010541
     -5.61218     -1.45521      2.80232        -0.009469      0.011099     -0.002607
     -6.54802     -7.38844      2.48394        -0.016878     -0.032002     -0.010685
     -6.55946      2.41232      2.48273        -0.021142     -0.031715     -0.011084
     -3.95615      1.69667     -2.68530        -0.001955      0.003121      0.001952
    -10.67357      1.69224     -2.67951        -0.008574     -0.010653      0.020166
     -8.89500     -1.75679     -2.62534        -0.001231     -0.000814      0.142076
     -2.25784      3.19298      5.93673         0.004338     -0.015427      0.005596
     -8.90199     -1.48157      2.91826        -0.010151      0.008789     -0.048887
     -8.83318      3.37386     -5.65081         0.008544      0.020362      0.005831
    -10.45138     -3.55435     -5.76285        -0.027714     -0.024292     -0.018403
     -3.81422      1.39541      2.79922        -0.044125     -0.026907     -0.009729
    -10.69235     -3.16976     -0.12655         0.471887      0.616050     -0.065847
     -3.96364     -3.14881     -0.13235        -0.017914      0.010668     -0.009716
     -8.89949     -6.61243     -0.24421         0.046014     -0.047950      0.005698
     -8.91094      3.18832     -0.24542        -0.003443     -0.035929      0.013416
     -4.76391     -4.95488      2.70776        -0.016457      0.005670     -0.001958
     -4.77535      4.84588      2.70655        -0.009602     -0.002096      0.051459
     -8.23166     -0.31069     -5.63695         0.021983     -0.001532      0.011525
     -8.30047     -5.16612      2.93212         0.028462      0.004140      0.005197
 -----------------------------------------------------------------------------------
    total drift:                                0.003722     -0.015591      0.007432
```

## Frequencies at the wave vectors that the supercell holds, in THz

(0.500, 0.500, 0.500): 0.99 1.19 1.30 1.53 1.74 1.86 2.12 2.23 2.36 2.51 2.57 2.70 2.72 2.90 3.00 3.06 3.33 3.49 3.59 3.79 3.87 3.98 4.24 4.31 4.36 4.44 4.67 4.69 4.74 4.83 4.87 4.99 5.20 5.31 5.42 5.45 5.66 5.70 5.78 5.89 5.93 6.02 6.23 6.28 6.37 6.46 6.50 6.70 6.79 6.89 6.98 7.06 7.15 7.35 7.54 7.56 7.68 7.71 7.78 7.93 8.04 8.18 8.42 8.57 8.71 8.74 8.86 8.99 9.30 9.53 9.64 9.66 9.81 9.84 10.06 10.25 10.37 10.60 10.67 10.90 11.09 11.14 11.34 11.47 11.65 11.84 12.02 12.38 12.59 12.70 13.00 13.14 13.44 13.55 13.74 13.97 14.26 14.34 14.47 14.60 14.97 15.44 15.89 15.95 16.28 16.43 16.71 16.97 17.55 17.81 17.83 18.16 18.21 18.66 18.85 19.32 20.07 20.29 20.63 21.21 22.54 23.34 23.63 23.81 24.17 25.52

Further known sources of error: the phonons' missing dipole–dipole term.
